# A search for the whole electrode reaction for F3-1: Na4MnSiPt2Pb4CSeF36

Its self-consistent runs, the preliminary ones and those for corrections included. Energies and band edges depend on the cutoff and k-points, and different programs and functionals share no zero
| Program | Functional | Cutoff (eV) | Cell | Å³/atom | k-points | Energy (eV) | Pressure (GPa) | Largest force (eV/Å) |
| --- | --- | --- | --- | --- | --- | --- | --- | --- |
| VASP | r2scan+rvv10 (spin) | 500 | C2F8 | 15.412 | 13 | −62.23795 |  | 0.0774 |
| VASP | r2scan+rvv10 | 600 | C2F8 | 11.809 | 9 | −62.41822 | −0.097 | 0.0255 |
| VASP | r2scan+rvv10 | 600 | C2F8 | 11.789 | 12 | −62.41856 | 0.085 | 0.0128 |
| VASP | r2scan+rvv10 | 600 | C2F8 | 11.789 | 57 | −62.41869 | −0.056 | 0.0126 |
| VASP | r2scan+rvv10 (spin) | 500 | Pb4F8 | 16.100 | 12 | −275.77993 |  | 0.0422 |
| VASP | r2scan+rvv10 | 600 | Pb4F8 | 15.566 | 9 | −275.79955 | 0.082 | 0.0083 |
| VASP | r2scan+rvv10 | 600 | Pb4F8 | 15.566 | 28 | −275.79921 | 0.017 | 0.0084 |
| VASP | r2scan+rvv10 (spin) | 500 | F12Mn2Na4 | 12.813 | 9 | −132.09667 |  | 0.0546 |
| VASP | r2scan+rvv10 (spin) | 600 | F12Mn2Na4 | 12.633 | 6 | −132.11144 | 0.012 | 0.0038 |
| VASP | r2scan+rvv10 | 500 | F12Mn2Na4 | 12.633 | 6 | −125.92114 |  | 0.1809 |
| VASP | r2scan+rvv10 (spin) | 500 | F12Mn2Na4 | 12.633 | 6 | −132.09822 |  | 0.0323 |
| VASP | r2scan+rvv10 (spin) | 500 | F12Mn2Na4 | 12.633 | 6 | −132.09770 |  | 0.0301 |
| VASP | r2scan+rvv10 (spin) | 500 | F24Mn4Na8 | 12.633 | 9 | −264.18797 |  | 0.0324 |
| VASP | r2scan+rvv10 (spin) | 500 | F12Mn2Na4 | 12.633 | 9 | −132.09672 |  | 0.0326 |
| VASP | r2scan+rvv10 (spin) | 600 | F12Mn2Na4 | 12.633 | 18 | −132.11116 | 0.102 | 0.0036 |
| VASP | r2scan+rvv10 (spin) | 500 | Pt1Pb1F6 | 13.181 | 12 | −139.65798 |  | 0.0287 |
| VASP | r2scan+rvv10 | 600 | Pt1Pb1F6 | 12.814 | 12 | −139.67131 | 0.007 | 0.0065 |
| VASP | r2scan+rvv10 | 600 | Pt1Pb1F6 | 12.814 | 46 | −139.67311 | −0.004 | 0.0064 |
| VASP | r2scan+rvv10 (spin) | 500 | Se4Pb4F24 | 14.896 | 7 | −414.54296 |  | 0.2742 |
| VASP | r2scan+rvv10 | 600 | Se4Pb4F24 | 14.107 | 5 | −414.62531 | 0.047 | 0.0155 |
| VASP | r2scan+rvv10 | 600 | Se4Pb4F24 | 14.107 | 20 | −414.62282 | −0.005 | 0.0150 |
| VASP | r2scan+rvv10 (spin) | 500 | Pb1Mn1F6 | 12.716 | 12 | −110.29624 |  | 0.0325 |
| VASP | r2scan+rvv10 (spin) | 600 | Pb1Mn1F6 | 12.463 | 12 | −110.31733 | −0.087 | 0.0268 |
| VASP | r2scan+rvv10 | 500 | Pb1Mn1F6 | 12.463 | 12 | −107.39823 |  | 0.0822 |
| VASP | r2scan+rvv10 (spin) | 500 | Pb1Mn1F6 | 12.463 | 12 | −110.30834 |  | 0.0230 |
| VASP | r2scan+rvv10 (spin) | 500 | Pb2Mn2F12 | 12.463 | 6 | −220.62034 |  | 0.0262 |
| VASP | r2scan+rvv10 (spin) | 500 | Pb2Mn2F12 | 12.463 | 14 | −220.61624 |  | 0.0215 |
| VASP | r2scan+rvv10 (spin) | 500 | Pb1Mn1F6 | 12.463 | 13 | −110.30546 |  | 0.0224 |
| VASP | r2scan+rvv10 (spin) | 600 | Pb1Mn1F6 | 12.463 | 38 | −110.31721 | −0.010 | 0.0267 |
| VASP | r2scan+rvv10 (spin) | 500 | Na6Pt3F18 | 14.117 | 6 | −286.09240 |  | 0.0504 |
| VASP | r2scan+rvv10 | 600 | Na6Pt3F18 | 13.855 | 3 | −286.05420 | −0.038 | 0.0093 |
| VASP | r2scan+rvv10 | 600 | Na6Pt3F18 | 13.855 | 14 | −286.05767 | −0.304 | 0.0066 |
| VASP | r2scan+rvv10 (spin) | 500 | Si1Pb1F6 | 12.097 | 12 | −106.62931 |  | 0.0433 |
| VASP | r2scan+rvv10 | 600 | Si1Pb1F6 | 11.846 | 12 | −106.63113 | 0.112 | 0.0025 |
| VASP | r2scan+rvv10 | 600 | Si1Pb1F6 | 11.846 | 38 | −106.63112 | 0.053 | 0.0035 |
| VASP | r2scan+rvv10 (spin) | 500 | C3Li4 | 9.617 | 24 | −46.45957 |  | 0.2108 |
| VASP | r2scan+rvv10 | 600 | C3Li4 | 9.740 | 20 | −46.55154 | −0.028 | 0.0235 |
| VASP | r2scan+rvv10 | 600 | C3Li4 | 9.740 | 93 | −46.55093 | −0.197 | 0.0252 |
| VASP | r2scan+rvv10 (spin) | 500 | Li1F1 | 8.176 | 20 | −13.27824 |  | 0.0000 |
| VASP | r2scan+rvv10 | 600 | Li1F1 | 7.865 | 16 | −13.28396 | 0.098 | 0.0000 |
| VASP | r2scan+rvv10 | 600 | Li1F1 | 7.865 | 56 | −13.28395 | −0.220 | 0.0000 |
| VASP | r2scan+rvv10 (spin) | 500 | Li30Pb8 | 19.322 | 3 | −579.78256 |  | 0.0607 |
| VASP | r2scan+rvv10 | 600 | Li30Pb8 | 19.120 | 4 | −580.10909 | 0.016 | 0.0137 |
| VASP | r2scan+rvv10 | 600 | Li30Pb8 | 19.120 | 8 | −580.08056 | −0.078 | 0.0127 |
| VASP | r2scan+rvv10 (spin) | 500 | Li2Se1 | 17.959 | 10 | −26.54861 |  | 0.0000 |
| VASP | r2scan+rvv10 | 600 | Li2Se1 | 17.710 | 8 | −26.54874 | −0.004 | 0.0000 |
| VASP | r2scan+rvv10 | 600 | Li2Se1 | 17.710 | 20 | −26.55889 | −0.231 | 0.0000 |
| VASP | r2scan+rvv10 (spin) | 500 | Mn3Pt1 | 15.272 | 12 | −100.04697 |  | 0.0000 |
| VASP | r2scan+rvv10 (spin) | 600 | Mn3Pt1 | 14.922 | 21 | −100.45817 | 0.099 | 0.0000 |
| VASP | r2scan+rvv10 (spin) | 600 | Mn3Pt1 | 15.269 | 18 | −100.47578 | 0.128 | 0.0000 |
| VASP | r2scan+rvv10 (spin) | 500 | Mn3Pt1 | 15.269 | 20 | −100.45405 |  | 0.0000 |
| VASP | r2scan+rvv10 (spin) | 500 | Mn3Pt1 | 15.269 | 20 | −100.83785 |  | 0.0000 |
| VASP | r2scan+rvv10 (spin) | 500 | Mn3Pt1 | 15.269 | 20 | −100.68721 |  | 0.0000 |
| VASP | r2scan+rvv10 (spin) | 500 | Mn6Pt2 | 15.269 | 35 | −200.72590 |  | 0.3924 |
| VASP | r2scan+rvv10 (spin) | 500 | Mn3Pt1 | 15.269 | 29 | −100.46065 |  | 0.0000 |
| VASP | r2scan+rvv10 (spin) | 500 | Mn6Pt2 | 15.269 | 35 | −201.50993 |  | 0.2840 |
| VASP | r2scan+rvv10 (spin) | 600 | Mn3Pt1 | 14.448 | 18 | −101.00262 | 0.116 | 0.0000 |
| VASP | r2scan+rvv10 (spin) | 600 | Mn3Pt1 | 14.464 | 21 | −101.02362 | 0.049 | 0.0000 |
| VASP | r2scan+rvv10 (spin) | 600 | Mn3Pt1 | 14.464 | 180 | −101.02157 | −0.411 | 0.0000 |
| VASP | r2scan+rvv10 (spin) | 500 | Mn3Pt1 | 14.464 | 50 | −100.03859 |  | 0.0000 |
| VASP | r2scan+rvv10 (spin) | 500 | Mn3Pt1 | 14.464 | 50 | −100.98629 |  | 0.0000 |
| VASP | r2scan+rvv10 (spin) | 500 | Mn3Pt1 | 14.464 | 50 | −101.05005 |  | 0.0000 |
| VASP | r2scan+rvv10 (spin) | 500 | Mn6Pt2 | 14.464 | 50 | −201.73314 |  | 0.2027 |
| VASP | r2scan+rvv10 (spin) | 500 | Mn6Pt2 | 14.464 | 76 | −201.16158 |  | 0.0661 |
| VASP | r2scan+rvv10 (spin) | 600 | Mn3Pt1 | 14.281 | 21 | −101.13135 | 0.036 | 0.0000 |
| VASP | r2scan+rvv10 (spin) | 600 | Mn3Pt1 | 14.281 | 180 | −101.11913 | 0.509 | 0.0000 |
| VASP | r2scan+rvv10 (spin) | 500 | Li5Pt2Si1 | 13.222 | 12 | −135.65655 |  | 0.0788 |
| VASP | r2scan+rvv10 | 600 | Li5Pt2Si1 | 13.182 | 16 | −135.67848 | 0.002 | 0.0094 |
| VASP | r2scan+rvv10 | 600 | Li5Pt2Si1 | 13.182 | 60 | −135.74140 | −0.038 | 0.0183 |
| VASP | r2scan+rvv10 (spin) | 500 | Li3Pt1Si1 | 13.637 | 16 | −74.92074 |  | 0.2647 |
| VASP | r2scan+rvv10 | 600 | Li3Pt1Si1 | 13.561 | 17 | −74.94295 | 0.018 | 0.0110 |
| VASP | r2scan+rvv10 | 600 | Li3Pt1Si1 | 13.561 | 72 | −75.01225 | −0.109 | 0.0710 |
| VASP | r2scan+rvv10 (spin) | 500 | Na4 | 37.219 | 10 | −13.22443 |  | 0.0000 |
| VASP | r2scan+rvv10 | 600 | Na4 | 37.002 | 14 | −13.13524 | −0.003 | 0.0000 |
| VASP | r2scan+rvv10 | 600 | Na4 | 37.002 | 72 | −13.11468 | 0.024 | 0.0000 |
| VASP | r2scan+rvv10 (spin) | 500 | C18Li2 | 8.607 | 12 | −186.30800 |  | 0.3177 |
| VASP | r2scan+rvv10 | 600 | C18Li2 | 8.455 | 18 | −186.44022 | −0.002 | 0.0157 |
| VASP | r2scan+rvv10 | 600 | C18Li2 | 8.455 | 84 | −186.35146 | 0.027 | 0.1008 |
| VASP | r2scan+rvv10 (spin) | 500 | Mn4C2 | 10.149 | 24 | −84.42421 |  | 0.2616 |
| VASP | r2scan+rvv10 (spin) | 600 | Mn4C2 | 10.411 | 35 | −84.58687 | −0.053 | 0.0044 |
| VASP | r2scan+rvv10 | 500 | Mn4C2 | 10.411 | 81 | −81.20097 |  | 0.3373 |
| VASP | r2scan+rvv10 (spin) | 500 | Mn4C2 | 10.411 | 81 | −84.51284 |  | 0.0444 |
| VASP | r2scan+rvv10 (spin) | 500 | Mn4C2 | 10.411 | 81 | −83.64493 |  | 0.3606 |
| VASP | r2scan+rvv10 (spin) | 500 | Mn4C2 | 10.411 | 81 | −83.50647 |  | 0.1976 |
| VASP | r2scan+rvv10 (spin) | 500 | Mn4C2 | 10.411 | 81 | −83.96101 |  | 0.2479 |
| VASP | r2scan+rvv10 (spin) | 500 | Mn8C4 | 10.411 | 45 | −167.84786 |  | 0.5034 |
| VASP | r2scan+rvv10 (spin) | 500 | Mn8C4 | 10.411 | 65 | −167.56919 |  | 0.4541 |
| VASP | r2scan+rvv10 (spin) | 500 | Mn4C2 | 10.411 | 88 | −84.51119 |  | 0.0412 |
| VASP | r2scan+rvv10 (spin) | 500 | Mn8C4 | 10.411 | 65 | −167.23307 |  | 0.2705 |
| VASP | r2scan+rvv10 (spin) | 500 | Mn8C4 | 10.411 | 46 | −167.84204 |  | 0.3621 |
| VASP | r2scan+rvv10 (spin) | 500 | Mn4C2 | 10.411 | 91 | −84.50829 |  | 0.0471 |
| VASP | r2scan+rvv10 (spin) | 500 | Mn4C2 | 11.880 | 69 | −83.96888 |  | 0.3470 |
| VASP | r2scan+rvv10 (spin) | 500 | Mn4C2 | 11.880 | 69 | −83.72279 |  | 0.2730 |
| VASP | r2scan+rvv10 (spin) | 500 | Mn4C2 | 11.880 | 69 | −83.49395 |  | 0.2268 |
| VASP | r2scan+rvv10 (spin) | 600 | Mn4C2 | 10.411 | 140 | −84.57480 | −0.154 | 0.0419 |
| VASP | r2scan+rvv10 (spin) | 500 | Li7Pb2 | 18.261 | 7 | −142.82864 |  | 0.0860 |
| VASP | r2scan+rvv10 | 600 | Li7Pb2 | 18.222 | 12 | −143.01987 | 0.020 | 0.0058 |
| VASP | r2scan+rvv10 | 600 | Li7Pb2 | 18.222 | 44 | −142.94911 | −0.068 | 0.0198 |
| VASP | r2scan+rvv10 (spin) | 500 | Li6Si2Pt4 | 13.028 | 10 | −254.56591 |  | 0.1852 |
| VASP | r2scan+rvv10 | 600 | Li6Si2Pt4 | 12.914 | 12 | −254.57813 | 0.068 | 0.0120 |
| VASP | r2scan+rvv10 (spin) | 500 | Li6Si2Pt4 | 12.914 | 22 | −254.57929 |  | 0.0612 |
| VASP | r2scan+rvv10 | 500 | Li6Si2Pt4 | 12.914 | 22 | −254.57930 |  | 0.0639 |
| VASP | r2scan+rvv10 | 600 | Li6Si2Pt4 | 12.914 | 40 | −254.62665 | −0.144 | 0.0885 |
